# The linear electro-optic effect: Na13Li5Cu4Ag2Cl24, polymorph F3

The nominal charges in Na13Li5Cu4Ag2Cl24 are Na +1, Li +1, Cu +1, Ag +1 and Cl -1.

The state of this polymorph that was run is F3-3.

The modes are from r²SCAN+rVV10, and the response to a field from r²SCAN, in our DFT code.

A field changes the inverse of ε∞ by r times the field, which is the linear electro-optic effect. In a field too fast for the crystal to change its shape, r has two parts. The electrons' is −4d/n⁴ along a principal axis, from the second-harmonic tensor d that was calculated with the piezoelectricity. In pm/V, with the light's pairs xx, yy, zz, yz, xz and xy as rows and the field along x, y and z as columns, it is:

```
-0.129  -0.272  -0.326
 0.188  -0.456   0.124
-0.268  -0.065  -0.619
-0.068   0.123  -0.063
-0.328  -0.070  -0.267
-0.272   0.187  -0.069
```

The ions' part comes from modes that both carry a dipole p and have a Raman tensor R. A field E moves the mode by p·E/ω², which changes ε∞ by 4πR/V times that. The dipoles and tensors are those calculated for the infrared and Raman spectra. Each mode gives the following to r₂₂, the largest entry of the whole, and to its own largest entry, in pm/V:

| cm⁻¹ | Symmetry | Size of p (e/√amu) | Size of R (Å²/√amu) | To r₂₂ | Its largest |
| --- | --- | --- | --- | --- | --- |
| 31.1 | A | 0.2068 | 0.197 | 0.0033 | 0.9040 |
| 36.5 | A | 0.1149 | 0.213 | -0.1382 | 0.3344 |
| 39.5 | A | 0.2269 | 0.424 | -1.9406 | 1.9406 |
| 43.3 | A | 0.2746 | 0.160 | -0.0241 | 0.2901 |
| 45.4 | A | 0.1007 | 0.335 | -0.0662 | 0.3462 |
| 47.0 | A | 0.0922 | 0.324 | 0.1325 | 0.2310 |
| 48.2 | A | 0.0594 | 0.153 | 0.0200 | 0.0930 |
| 50.3 | A | 0.1747 | 0.112 | -0.0151 | 0.1457 |
| 53.9 | A | 0.0919 | 0.076 | -0.0087 | 0.0278 |
| 55.5 | A | 0.1462 | 0.316 | 0.0114 | 0.4597 |
| 56.5 | A | 0.1547 | 0.127 | 0.0134 | 0.2038 |
| 61.6 | A | 0.0656 | 0.114 | 0.0035 | 0.0468 |
| 62.8 | A | 0.0897 | 0.245 | -0.0565 | 0.0981 |
| 64.1 | A | 0.1153 | 0.210 | 0.0253 | 0.1565 |
| 64.9 | A | 0.0750 | 0.168 | -0.0180 | 0.0673 |
| 66.2 | A | 0.0470 | 0.190 | -0.0499 | 0.0499 |
| 68.2 | A | 0.1626 | 0.160 | 0.0288 | 0.1059 |
| 73.9 | A | 0.1549 | 0.071 | 0.0007 | 0.0466 |
| 74.8 | A | 0.1105 | 0.203 | -0.0093 | 0.1001 |
| 76.9 | A | 0.1142 | 0.135 | 0.0430 | 0.0669 |
| 78.9 | A | 0.1585 | 0.255 | 0.0005 | 0.1329 |
| 80.9 | A | 0.0763 | 0.280 | 0.0110 | 0.0547 |
| 83.1 | A | 0.0392 | 0.153 | -0.0007 | 0.0212 |
| 84.6 | A | 0.0730 | 0.407 | -0.0012 | 0.0497 |
| 86.1 | A | 0.1307 | 0.285 | 0.0063 | 0.0862 |
| 90.6 | A | 0.1579 | 0.227 | -0.0021 | 0.0915 |
| 92.8 | A | 0.1630 | 0.202 | -0.0343 | 0.0606 |
| 93.6 | A | 0.0252 | 0.232 | 0.0006 | 0.0092 |
| 93.9 | A | 0.1232 | 0.356 | -0.0537 | 0.0753 |
| 95.8 | A | 0.2441 | 0.148 | -0.0503 | 0.0568 |
| 96.3 | A | 0.0774 | 0.225 | 0.0422 | 0.0422 |
| 97.7 | A | 0.1572 | 0.364 | -0.0008 | 0.0976 |
| 101.6 | A | 0.1095 | 0.301 | 0.0047 | 0.0432 |
| 101.8 | A | 0.0939 | 0.209 | -0.0068 | 0.0590 |
| 103.4 | A | 0.0763 | 0.178 | 0.0202 | 0.0349 |
| 104.7 | A | 0.2426 | 0.316 | -0.0247 | 0.1283 |
| 106.2 | A | 0.1574 | 0.122 | 0.0262 | 0.0266 |
| 107.0 | A | 0.0617 | 0.204 | -0.0013 | 0.0277 |
| 110.1 | A | 0.0679 | 0.258 | -0.0001 | 0.0323 |
| 110.5 | A | 0.2655 | 0.181 | -0.0008 | 0.0834 |
| 112.3 | A | 0.1149 | 0.308 | -0.0035 | 0.0558 |
| 114.3 | A | 0.1978 | 0.251 | -0.0334 | 0.0539 |
| 114.7 | A | 0.1677 | 0.349 | 0.0070 | 0.0827 |
| 116.4 | A | 0.1502 | 0.210 | 0.0612 | 0.0612 |
| 117.4 | A | 0.1914 | 0.212 | 0.0160 | 0.0476 |
| 121.4 | A | 0.1664 | 0.365 | -0.0349 | 0.0699 |
| 123.0 | A | 0.0962 | 0.294 | -0.0083 | 0.0371 |
| 125.0 | A | 0.1465 | 0.210 | -0.0304 | 0.0477 |
| 125.7 | A | 0.1881 | 0.188 | 0.0277 | 0.0458 |
| 127.5 | A | 0.0553 | 0.290 | 0.0037 | 0.0182 |
| 127.8 | A | 0.2550 | 0.270 | 0.0480 | 0.1169 |
| 129.4 | A | 0.0872 | 0.196 | -0.0086 | 0.0221 |
| 130.3 | A | 0.0877 | 0.346 | -0.0062 | 0.0483 |
| 131.6 | A | 0.2567 | 0.342 | 0.0791 | 0.1169 |
| 133.2 | A | 0.0407 | 0.283 | 0.0039 | 0.0121 |
| 133.8 | A | 0.1772 | 0.244 | 0.0038 | 0.0532 |
| 134.5 | A | 0.2833 | 0.235 | -0.0312 | 0.0632 |
| 136.9 | A | 0.2334 | 0.253 | 0.0697 | 0.0883 |
| 138.7 | A | 0.1298 | 0.336 | 0.0330 | 0.0498 |
| 140.9 | A | 0.2887 | 0.289 | 0.0075 | 0.0767 |
| 142.1 | A | 0.0547 | 0.137 | -0.0004 | 0.0070 |
| 143.4 | A | 0.1312 | 0.411 | -0.0379 | 0.0503 |
| 144.1 | A | 0.1639 | 0.121 | -0.0013 | 0.0171 |
| 145.2 | A | 0.2541 | 0.277 | -0.0727 | 0.0948 |
| 148.1 | A | 0.0960 | 0.190 | -0.0128 | 0.0179 |
| 150.3 | A | 0.1150 | 0.221 | 0.0254 | 0.0254 |
| 150.9 | A | 0.1555 | 0.156 | 0.0112 | 0.0277 |
| 151.5 | A | 0.0425 | 0.214 | -0.0031 | 0.0081 |
| 153.8 | A | 0.2643 | 0.145 | 0.0121 | 0.0256 |
| 155.0 | A | 0.0622 | 0.272 | 0.0085 | 0.0133 |
| 155.8 | A | 0.1955 | 0.295 | -0.0247 | 0.0396 |
| 156.8 | A | 0.2236 | 0.109 | 0.0012 | 0.0196 |
| 157.6 | A | 0.4184 | 0.135 | 0.0044 | 0.0566 |
| 159.7 | A | 0.2550 | 0.124 | -0.0013 | 0.0234 |
| 161.0 | A | 0.2522 | 0.290 | 0.0084 | 0.0617 |
| 163.6 | A | 0.2763 | 0.273 | -0.0082 | 0.0498 |
| 164.1 | A | 0.2860 | 0.199 | -0.0096 | 0.0585 |
| 164.6 | A | 0.1643 | 0.304 | 0.0000 | 0.0531 |
| 166.2 | A | 0.2494 | 0.291 | -0.0315 | 0.0659 |
| 167.6 | A | 0.3259 | 0.418 | -0.0776 | 0.1299 |
| 169.4 | A | 0.0522 | 0.182 | -0.0035 | 0.0048 |
| 170.2 | A | 0.1519 | 0.462 | 0.0027 | 0.0506 |
| 171.3 | A | 0.3320 | 0.416 | -0.0228 | 0.1013 |
| 173.8 | A | 0.5822 | 0.248 | 0.0987 | 0.0987 |
| 176.9 | A | 0.1468 | 0.477 | 0.0010 | 0.0797 |
| 177.7 | A | 0.5098 | 0.091 | -0.0015 | 0.0347 |
| 179.7 | A | 0.1626 | 0.202 | 0.0010 | 0.0200 |
| 180.4 | A | 0.1171 | 0.184 | 0.0048 | 0.0109 |
| 181.8 | A | 0.0374 | 0.216 | -0.0022 | 0.0051 |
| 184.2 | A | 0.1148 | 0.202 | 0.0057 | 0.0095 |
| 185.0 | A | 0.3856 | 0.213 | -0.0107 | 0.0440 |
| 186.2 | A | 0.1124 | 0.252 | -0.0053 | 0.0173 |
| 186.7 | A | 0.3279 | 0.213 | -0.0090 | 0.0400 |
| 187.6 | A | 0.1668 | 0.194 | 0.0012 | 0.0182 |
| 190.7 | A | 0.2928 | 0.358 | -0.0149 | 0.0783 |
| 191.5 | A | 0.2707 | 0.104 | -0.0015 | 0.0129 |
| 193.4 | A | 0.4315 | 0.323 | 0.0139 | 0.0776 |
| 195.2 | A | 0.2432 | 0.253 | -0.0191 | 0.0275 |
| 196.4 | A | 0.3013 | 0.323 | 0.0103 | 0.0414 |
| 197.1 | A | 0.3034 | 0.130 | -0.0117 | 0.0212 |
| 199.3 | A | 0.2438 | 0.266 | 0.0001 | 0.0400 |
| 201.3 | A | 0.2374 | 0.206 | -0.0023 | 0.0211 |
| 202.1 | A | 0.3447 | 0.268 | -0.0250 | 0.0541 |
| 204.3 | A | 0.3807 | 0.324 | -0.0004 | 0.0679 |
| 205.6 | A | 0.3040 | 0.233 | 0.0137 | 0.0349 |
| 207.4 | A | 0.2639 | 0.328 | -0.0027 | 0.0383 |
| 207.9 | A | 0.3233 | 0.216 | 0.0053 | 0.0324 |
| 210.8 | A | 0.2580 | 0.286 | 0.0039 | 0.0383 |
| 211.9 | A | 0.3164 | 0.220 | -0.0009 | 0.0358 |
| 212.6 | A | 0.2411 | 0.459 | 0.0198 | 0.0507 |
| 213.5 | A | 0.1933 | 0.207 | 0.0069 | 0.0205 |
| 215.3 | A | 0.0847 | 0.262 | -0.0066 | 0.0103 |
| 217.2 | A | 0.2633 | 0.393 | 0.0003 | 0.0354 |
| 218.9 | A | 0.1613 | 0.329 | -0.0251 | 0.0251 |
| 220.4 | A | 0.3472 | 0.293 | 0.0340 | 0.0602 |
| 221.1 | A | 0.3588 | 0.160 | 0.0059 | 0.0249 |
| 222.2 | A | 0.3803 | 0.129 | -0.0010 | 0.0233 |
| 225.3 | A | 0.3373 | 0.229 | 0.0006 | 0.0429 |
| 225.9 | A | 0.1887 | 0.371 | -0.0031 | 0.0310 |
| 227.5 | A | 0.0644 | 0.336 | -0.0027 | 0.0092 |
| 229.0 | A | 0.1242 | 0.251 | -0.0139 | 0.0139 |
| 231.4 | A | 0.4781 | 0.327 | -0.0005 | 0.0923 |
| 231.8 | A | 0.1219 | 0.440 | 0.0050 | 0.0230 |
| 233.1 | A | 0.4796 | 0.284 | -0.0037 | 0.0481 |
| 235.8 | A | 0.2269 | 0.295 | -0.0323 | 0.0323 |
| 236.5 | A | 0.2987 | 0.640 | -0.0268 | 0.0746 |
| 242.2 | A | 0.3746 | 0.567 | -0.0368 | 0.0522 |
| 243.1 | A | 0.3100 | 0.821 | 0.0437 | 0.0767 |
| 245.9 | A | 0.2583 | 0.374 | -0.0007 | 0.0486 |
| 249.7 | A | 0.2639 | 0.549 | 0.0048 | 0.0488 |
| 266.2 | A | 0.3242 | 0.319 | -0.0055 | 0.0157 |
| 272.5 | A | 0.4926 | 0.276 | -0.0113 | 0.0414 |
| 273.9 | A | 0.2146 | 0.530 | 0.0043 | 0.0335 |
| 277.5 | A | 0.1956 | 0.346 | -0.0211 | 0.0211 |
| 285.7 | A | 0.4101 | 0.435 | -0.0105 | 0.0521 |
| 286.8 | A | 0.1604 | 0.384 | -0.0066 | 0.0127 |
| 294.1 | A | 0.3624 | 0.563 | 0.0171 | 0.0476 |
| 305.2 | A | 0.3621 | 0.512 | 0.0066 | 0.0378 |
| 313.9 | A | 0.2967 | 0.355 | 0.0165 | 0.0174 |
| 319.6 | A | 0.3035 | 0.282 | -0.0054 | 0.0196 |
| 325.3 | A | 0.4432 | 0.118 | -0.0031 | 0.0101 |

Together with the electrons' part, the tensor at zero strain is:

```
 0.744  -0.353   0.545
 1.027  -2.595   0.378
-0.165  -0.744  -1.135
-0.229   0.300   0.144
-0.364   0.530   0.715
 0.054   0.428  -0.754
```

So r₂₂ is -0.456 from the electrons plus -2.138 from the ions, or -2.595 pm/V. The bound on d gives an error of 0.148, an error of 0.615 Å² in each atom's Raman slopes 0.848, the tests of the frequencies 0.014 and the error of ε∞ 0.013, which is 0.861 in quadrature. A slow field also strains the crystal, which adds a part that isn't included. The light's frequency is taken as zero.

The error bars are numerical, and rounded up. They leave out the functional's own error, which is usually the larger, and all effects of temperature.
